# More states and competing phases in DFT: Se4Si3Cl4

DFT here is VASP in r²SCAN+rVV10.

S87, as DFT relaxed it:
P21212; a 5.215, b 10.804, c 10.491, α 90.0, β 90.0, γ 90.0
Si 2b 0.000 0.500 0.869
Si 2a 0.500 0.500 0.374
Si 2b 0.000 0.500 0.141
Se 4c 0.276 0.877 0.996
Se 4c 0.251 0.131 0.741
Cl 4c 0.728 0.896 0.249
Cl 4c 0.799 0.120 0.514
Se has 2 Si at 2.27–2.29 Å; Si–Cl contacts of 2.04–2.05 Å.

The relaxation of S87 on the coarser k-mesh, printed by the script:
step   energy/eV  volume/Å³  force/(eV/Å)  pressure/GPa  cycles
   1  -231.91428    583.773        0.2127         0.778       8
   2  -231.91693    595.524        0.2135         0.536      10
   3  -231.93252    591.056        0.0083         0.051       9

VASP's OSZICAR for S87, on the final 5×2×2 k-mesh:
       N       E                     dE             d eps       ncg     rms          rms(c)
DAV:   1    -0.231992423586E+03   -0.23199E+03   -0.33320E+00  2268   0.732E+00    0.460E+00
DAV:   2    -0.231934324344E+03    0.58099E-01   -0.13794E-01  2456   0.127E+00    0.311E+00
DAV:   3    -0.231937746795E+03   -0.34225E-02   -0.99605E-02  2524   0.798E-01    0.322E-01
DAV:   4    -0.231933788953E+03    0.39578E-02   -0.15211E-02  2376   0.384E-01    0.137E-01
DAV:   5    -0.231933926095E+03   -0.13714E-03   -0.18978E-03  2668   0.106E-01    0.735E-02
DAV:   6    -0.231933924641E+03    0.14538E-05   -0.10958E-04  2608   0.341E-02    0.297E-02
DAV:   7    -0.231933925841E+03   -0.11995E-05   -0.18314E-05  2080   0.150E-02
   1 F= -.23193393E+03 E0= -.23193393E+03  d E =-.445816E-22

S199, as DFT relaxed it:
C2; a 14.653, b 11.147, c 3.532, α 90.0, β 90.1, γ 90.0
Si 4c 0.878 0.130 0.499
Si 2a 0.000 0.623 0.000
Se 2b 0.000 0.753 0.500
Se 4c 0.634 0.500 0.002
Se 2b 0.000 0.254 0.500
Cl 4c 0.773 0.251 0.498
Cl 4c 0.112 0.516 0.002
Se has 2 Si at 2.27–2.29 Å; Si–Cl contacts of 2.03–2.05 Å.

The relaxation of S199 on the coarser k-mesh, printed by the script:
step   energy/eV  volume/Å³  force/(eV/Å)  pressure/GPa  cycles
   1  -115.85606    284.886        0.1555         0.862       8
   2  -115.85771    290.616        0.1527         0.576      10
   3  -115.86625    288.447         0.007         0.061       9

VASP's OSZICAR for S199, on the final 7×3×3 k-mesh:
       N       E                     dE             d eps       ncg     rms          rms(c)
DAV:   1    -0.115922204898E+03   -0.11592E+03   -0.16677E+00  3144   0.707E+00    0.324E+00
DAV:   2    -0.115895089479E+03    0.27115E-01   -0.64168E-02  3608   0.121E+00    0.219E+00
DAV:   3    -0.115896519875E+03   -0.14304E-02   -0.46108E-02  3576   0.747E-01    0.231E-01
DAV:   4    -0.115894745224E+03    0.17747E-02   -0.73706E-03  3584   0.371E-01    0.104E-01
DAV:   5    -0.115894812024E+03   -0.66801E-04   -0.92515E-04  3744   0.105E-01    0.490E-02
DAV:   6    -0.115894807526E+03    0.44988E-05   -0.66193E-05  3816   0.352E-02    0.189E-02
DAV:   7    -0.115894807878E+03   -0.35236E-06   -0.95466E-06  3232   0.152E-02
   1 F= -.11589481E+03 E0= -.11589481E+03  d E =-.251178E-22

S203, as DFT relaxed it:
Ccce (origin choice 1); a 11.338, b 19.440, c 5.260, α 90.0, β 90.0, γ 90.0
Si 4b 0.000 0.000 0.500
Si 8f 0.500 0.876 0.500
Se 16i 0.626 0.934 0.763
Cl 16i 0.616 0.815 0.309
Se has 2 Si at 2.28 Å; Si–Cl contacts of 2.04 Å.

The relaxation of S203 on the coarser k-mesh, printed by the script:
step   energy/eV  volume/Å³  force/(eV/Å)  pressure/GPa  cycles
   1  -231.76605    573.058        0.1555         0.838       8
   2   -231.7693    584.589        0.1456         0.576      11
   3  -231.78738    579.686        0.0074         0.064      10

VASP's OSZICAR for S203, on the final 5×3×3 k-mesh:
       N       E                     dE             d eps       ncg     rms          rms(c)
DAV:   1    -0.231846500886E+03   -0.23185E+03   -0.34105E+00  2264   0.737E+00    0.462E+00
DAV:   2    -0.231789340567E+03    0.57160E-01   -0.13710E-01  2512   0.127E+00    0.311E+00
DAV:   3    -0.231792185263E+03   -0.28447E-02   -0.10277E-01  2524   0.808E-01    0.332E-01
DAV:   4    -0.231788184522E+03    0.40007E-02   -0.15945E-02  2408   0.386E-01    0.142E-01
DAV:   5    -0.231788323766E+03   -0.13924E-03   -0.18984E-03  2676   0.106E-01    0.690E-02
DAV:   6    -0.231788322231E+03    0.15344E-05   -0.98718E-05  2640   0.326E-02    0.288E-02
DAV:   7    -0.231788322731E+03   -0.50007E-06   -0.16893E-05  2000   0.149E-02
   1 F= -.23178832E+03 E0= -.23178832E+03  d E =-.920903E-12

S208, as DFT relaxed it:
C2/c; a 20.136, b 5.257, c 11.437, α 90.0, β 106.0, γ 90.0
Si 4e 0.000 0.275 0.250
Si 8f 0.624 0.277 0.313
Se 8f 0.935 0.513 0.092
Se 8f 0.566 0.464 0.658
Cl 8f 0.687 0.082 0.233
Cl 8f 0.683 0.478 0.456
Se has 2 Si at 2.28–2.29 Å; Si–Cl contacts of 2.04 Å.

The relaxation of S208 on the coarser k-mesh, printed by the script:
step   energy/eV  volume/Å³  force/(eV/Å)  pressure/GPa  cycles
   1  -231.73782    573.946        0.1529         0.837       8
   2  -231.74217    585.494        0.1439         0.575      11
   3  -231.75854    581.715        0.0057         0.063      10

VASP's OSZICAR for S208, on the final 5×3×2 k-mesh:
       N       E                     dE             d eps       ncg     rms          rms(c)
DAV:   1    -0.231833563939E+03   -0.23183E+03   -0.34152E+00  3016   0.738E+00    0.463E+00
DAV:   2    -0.231775554130E+03    0.58010E-01   -0.13856E-01  3360   0.128E+00    0.311E+00
DAV:   3    -0.231778656910E+03   -0.31028E-02   -0.10623E-01  3292   0.822E-01    0.322E-01
DAV:   4    -0.231774320224E+03    0.43367E-02   -0.16506E-02  3160   0.393E-01    0.135E-01
DAV:   5    -0.231774457459E+03   -0.13724E-03   -0.20813E-03  3508   0.109E-01    0.708E-02
DAV:   6    -0.231774455840E+03    0.16192E-05   -0.10567E-04  3504   0.335E-02    0.289E-02
DAV:   7    -0.231774455967E+03   -0.12779E-06   -0.17452E-05  2672   0.150E-02
   1 F= -.23177446E+03 E0= -.23177446E+03  d E =-.180008E-12
